# Charges and bonding: RbXeF3, polymorph S5

Calculated with VASP (r²SCAN+rVV10, r²SCAN and HSE06).

The nominal charges in RbXeF3 are Rb +1, Xe +2 and F -1.

Charges and bonding of RbXeF3 in polymorph S5
Structure: S5 (P21/c), 20 atoms
Method: Bader basins of the density in r²SCAN with rVV10, by critic2

Bader charges (e) and basin volumes (Å³), as each element's mean (± is the change with lighter settings and to HSE06, and at least 0.01)
Rb: +0.88 ± 0.01, nominal charge +1, volume 26.5
Xe: +1.23 ± 0.04, nominal charge +2, volume 30.8
F: -0.71 ± 0.02, nominal charge -1, volume 16.5, sites from -0.87 to -0.62
Nominal charges are assumed with the formula, for every polymorph alike, and need not be this structure's oxidation states

Hirshfeld charges (e), as each element's mean
Rb +0.30, Xe +0.58, F -0.29

Least density on the line between neighbours (e/Å³), as a mean, with their mean distance and the ELF there
Xe–F: 0.82 at 2.02 Å, ELF 0.50
Rb–F: 0.11 at 2.81 Å, ELF 0.03
Rb–Rb: 0.02 at 3.92 Å, ELF 0.01
Rb–Xe: 0.02 at 4.18 Å, ELF 0.01

Range of the smooth density's electrostatic energy at the nuclei, among each element's sites (eV; not core levels: no exchange, correlation or one-centre terms)
Rb 0.00, Xe 0.00, F 4.15

Wall time and hardware
Rough PBE steps, only to start the orbitals (for the charges), in VASP at 600 eV, 20 atoms of S5 (P21/c), 20 k-points, 94 bands: 190 s on 16 CPU cores (AMD EPYC)
r²SCAN+rVV10, self-consistent (for the charges), in VASP at 600 eV, 20 atoms of S5 (P21/c), 20 k-points, 94 bands: 840 s on 16 CPU cores (AMD EPYC)
r²SCAN+rVV10, ELF of converged orbitals (for the charges), in VASP at 600 eV, 20 atoms of S5 (P21/c), 20 k-points, 96 bands: 14 s on 16 CPU cores (AMD EPYC)
Rough PBE steps, only to start the orbitals (for the charges' error bars), in VASP at 500 eV, 20 atoms of S5 (P21/c), 4 k-points, 96 bands: 8 s on 60 CPU cores (AMD EPYC)
r²SCAN, self-consistent (for the charges' error bars), in VASP at 500 eV, 20 atoms of S5 (P21/c), 4 k-points, 96 bands: 25 s on 60 CPU cores (AMD EPYC)
HSE06, self-consistent from converged r²SCAN orbitals (for the charges' error bars), in VASP at 500 eV, 20 atoms of S5 (P21/c), 4 k-points, 90 bands: 74 s on 60 CPU cores (AMD EPYC)
Bader basins in critic2, 20 atoms of S5 (P21/c), grid 60×120×192: 8.8 s with 16 CPU threads (AMD EPYC)
Hirshfeld charges in critic2, 20 atoms of S5 (P21/c), grid 60×120×192: 14.8 s with 16 CPU threads (AMD EPYC)
